# More states and competing phases in DFT: Na5Zn3CuSi3Se3Cl18

DFT here is VASP in r²SCAN+rVV10.

S8, as DFT relaxed it:
P1; a 6.510, b 11.418, c 11.846, α 93.5, β 97.9, γ 96.7
Na 0.252 0.082 0.642
Na 0.446 0.023 0.014
Na 0.628 0.450 0.449
Na 0.152 0.045 0.325
Na 0.634 0.818 0.386
Zn 0.247 0.708 0.533
Zn 0.898 0.037 0.845
Zn 0.679 0.142 0.374
Si 0.731 0.352 0.161
Si 0.413 0.509 0.736
Si 0.897 0.830 0.072
Cu 0.759 0.748 0.671
Se 0.989 0.019 0.054
Se 0.917 0.296 0.315
Se 0.433 0.705 0.724
Cl 0.360 0.475 0.897
Cl 0.679 0.524 0.191
Cl 0.874 0.342 0.019
Cl 0.434 0.261 0.117
Cl 0.038 0.709 0.988
Cl 0.581 0.780 0.030
Cl 0.971 0.803 0.245
Cl 0.335 0.901 0.497
Cl 0.351 0.606 0.385
Cl 0.884 0.668 0.514
Cl 0.510 0.992 0.242
Cl 0.429 0.218 0.462
Cl 0.880 0.033 0.486
Cl 0.086 0.199 0.804
Cl 0.020 0.886 0.747
Cl 0.550 0.030 0.808
Cl 0.681 0.439 0.709
Cl 0.179 0.420 0.619
Na has 5 to 7 Se/Cl at 2.63–3.40 Å; Zn has 4 Se/Cl at 2.21–2.49 Å; Si has 4 Se/Cl at 2.03–2.24 Å; Cu has 3 Se/Cl at 2.23–2.31 Å.

The relaxation of S8 on the coarser k-mesh, printed by the script:
step   energy/eV  volume/Å³  force/(eV/Å)  pressure/GPa  cycles
   1  -271.64158    875.653        0.3142         0.111      12
   2  -271.64533    858.255        0.3156         0.381      14
   3  -271.67409     863.77        0.0377         0.064      14

VASP's OSZICAR for S8, on the final 4×2×2 k-mesh:
       N       E                     dE             d eps       ncg     rms          rms(c)
DAV:   1    -0.271811405953E+03   -0.27181E+03   -0.64055E+00  5472   0.131E+01    0.468E+00
DAV:   2    -0.271730314749E+03    0.81091E-01   -0.10706E+00  6536   0.144E+01    0.331E+00
DAV:   3    -0.271724979383E+03    0.53354E-02   -0.16175E-01  6752   0.322E+00    0.195E+00
DAV:   4    -0.271721995355E+03    0.29840E-02   -0.46829E-02  6768   0.227E+00    0.250E-01
DAV:   5    -0.271721623421E+03    0.37193E-03   -0.15458E-02  6712   0.991E-01    0.194E-01
DAV:   6    -0.271721265393E+03    0.35803E-03   -0.11065E-03  7072   0.230E-01    0.146E-01
DAV:   7    -0.271720794018E+03    0.47137E-03   -0.59580E-04  6176   0.117E-01    0.384E-02
DAV:   8    -0.271720680677E+03    0.11334E-03   -0.12370E-04  5808   0.609E-02    0.297E-02
DAV:   9    -0.271720632546E+03    0.48131E-04   -0.36482E-05  4264   0.566E-02    0.121E-02
DAV:  10    -0.271720612583E+03    0.19963E-04   -0.10882E-04  5520   0.551E-02    0.102E-02
DAV:  11    -0.271720617854E+03   -0.52715E-05   -0.57873E-05  4864   0.365E-02
   1 F= -.27172062E+03 E0= -.27172062E+03  d E =-.457700E-24

S9, as DFT relaxed it:
P1; a 6.528, b 11.579, c 11.653, α 93.3, β 96.9, γ 96.9
Na 0.241 0.062 0.641
Na 0.397 0.101 0.998
Na 0.595 0.442 0.465
Na 0.155 0.038 0.324
Na 0.621 0.815 0.362
Zn 0.231 0.700 0.521
Zn 0.891 0.027 0.851
Zn 0.670 0.140 0.376
Si 0.686 0.354 0.174
Si 0.385 0.509 0.739
Si 0.993 0.835 0.068
Cu 0.740 0.743 0.662
Se 0.975 0.023 0.062
Se 0.884 0.311 0.328
Se 0.411 0.700 0.716
Cl 0.318 0.478 0.901
Cl 0.718 0.530 0.167
Cl 0.756 0.286 0.019
Cl 0.371 0.302 0.171
Cl 0.258 0.778 0.025
Cl 0.750 0.733 0.973
Cl 0.985 0.796 0.241
Cl 0.333 0.891 0.489
Cl 0.346 0.598 0.376
Cl 0.870 0.664 0.504
Cl 0.510 0.010 0.227
Cl 0.416 0.204 0.474
Cl 0.870 0.024 0.478
Cl 0.105 0.185 0.816
Cl 0.000 0.877 0.745
Cl 0.547 0.021 0.809
Cl 0.655 0.438 0.718
Cl 0.159 0.417 0.620
Na has 5 or 6 Se/Cl at 2.68–3.13 Å; Zn has 4 Se/Cl at 2.23–2.46 Å; Si has 4 Se/Cl at 2.03–2.23 Å; Cu has 3 Se/Cl at 2.24–2.31 Å.

The relaxation of S9 on the coarser k-mesh, printed by the script:
step   energy/eV  volume/Å³  force/(eV/Å)  pressure/GPa  cycles
   1  -271.64862     875.25        0.3225         0.113      12
   2  -271.65303     857.86        0.3214         0.368      13
   3  -271.67966    862.763        0.0364         0.064      13
   4  -271.68059    865.756        0.0155         0.041      12

VASP's OSZICAR for S9, on the final 4×2×2 k-mesh:
       N       E                     dE             d eps       ncg     rms          rms(c)
DAV:   1    -0.271818622151E+03   -0.27182E+03   -0.64409E+00  5464   0.135E+01    0.474E+00
DAV:   2    -0.271731220959E+03    0.87401E-01   -0.11588E+00  6560   0.146E+01    0.335E+00
DAV:   3    -0.271725398634E+03    0.58223E-02   -0.17292E-01  6704   0.316E+00    0.200E+00
DAV:   4    -0.271722382185E+03    0.30164E-02   -0.46670E-02  6728   0.217E+00    0.246E-01
DAV:   5    -0.271722064195E+03    0.31799E-03   -0.15314E-02  6712   0.977E-01    0.193E-01
DAV:   6    -0.271721714634E+03    0.34956E-03   -0.11013E-03  6992   0.225E-01    0.148E-01
DAV:   7    -0.271721236086E+03    0.47855E-03   -0.61614E-04  6208   0.143E-01    0.375E-02
DAV:   8    -0.271721111075E+03    0.12501E-03   -0.12466E-04  5944   0.630E-02    0.295E-02
DAV:   9    -0.271721054885E+03    0.56190E-04   -0.38660E-05  4312   0.580E-02    0.113E-02
DAV:  10    -0.271721038705E+03    0.16180E-04   -0.13492E-04  5504   0.630E-02    0.115E-02
DAV:  11    -0.271721044745E+03   -0.60396E-05   -0.57939E-05  4824   0.326E-02
   1 F= -.27172104E+03 E0= -.27172104E+03  d E =-.440124E-17

S12, as DFT relaxed it:
P1; a 6.545, b 11.386, c 11.846, α 93.1, β 97.2, γ 96.2
Na 0.238 0.072 0.646
Na 0.425 0.025 0.020
Na 0.617 0.446 0.454
Na 0.145 0.043 0.330
Na 0.623 0.813 0.386
Zn 0.232 0.704 0.534
Zn 0.882 0.033 0.851
Zn 0.669 0.135 0.377
Si 0.722 0.350 0.167
Si 0.398 0.504 0.737
Si 0.970 0.836 0.076
Cu 0.743 0.744 0.673
Se 0.966 0.028 0.062
Se 0.905 0.292 0.320
Se 0.415 0.700 0.723
Cl 0.344 0.467 0.897
Cl 0.671 0.522 0.199
Cl 0.864 0.341 0.025
Cl 0.427 0.261 0.125
Cl 0.232 0.773 0.031
Cl 0.725 0.731 0.987
Cl 0.972 0.801 0.247
Cl 0.327 0.897 0.500
Cl 0.341 0.602 0.388
Cl 0.872 0.666 0.516
Cl 0.503 0.988 0.244
Cl 0.419 0.212 0.465
Cl 0.869 0.024 0.488
Cl 0.061 0.193 0.801
Cl 0.000 0.877 0.758
Cl 0.534 0.022 0.814
Cl 0.666 0.434 0.709
Cl 0.168 0.415 0.620
Na has 5 to 7 Se/Cl at 2.63–3.40 Å; Zn has 4 Se/Cl at 2.21–2.49 Å; Si has 4 Se/Cl at 2.03–2.23 Å; Cu has 3 Se/Cl at 2.23–2.31 Å.

The relaxation of S12 on the coarser k-mesh, printed by the script:
step   energy/eV  volume/Å³  force/(eV/Å)  pressure/GPa  cycles
   1  -271.61287    879.283         0.319          0.11      12
   2  -271.61514    861.814         0.319         0.382      14
   3  -271.64423    868.464        0.0372         0.052      14

VASP's OSZICAR for S12, on the final 4×2×2 k-mesh:
       N       E                     dE             d eps       ncg     rms          rms(c)
DAV:   1    -0.271782660323E+03   -0.27178E+03   -0.64501E+00  5456   0.133E+01    0.474E+00
DAV:   2    -0.271695252226E+03    0.87408E-01   -0.11444E+00  6520   0.148E+01    0.333E+00
DAV:   3    -0.271689631113E+03    0.56211E-02   -0.17183E-01  6760   0.324E+00    0.198E+00
DAV:   4    -0.271686754740E+03    0.28764E-02   -0.46941E-02  6792   0.232E+00    0.246E-01
DAV:   5    -0.271686418908E+03    0.33583E-03   -0.15441E-02  6680   0.101E+00    0.194E-01
DAV:   6    -0.271686075456E+03    0.34345E-03   -0.10949E-03  7120   0.224E-01    0.149E-01
DAV:   7    -0.271685612100E+03    0.46336E-03   -0.59499E-04  6128   0.114E-01    0.393E-02
DAV:   8    -0.271685489816E+03    0.12228E-03   -0.12565E-04  5808   0.635E-02    0.293E-02
DAV:   9    -0.271685444129E+03    0.45687E-04   -0.36672E-05  4288   0.588E-02    0.122E-02
DAV:  10    -0.271685424848E+03    0.19282E-04   -0.11264E-04  5568   0.558E-02    0.101E-02
DAV:  11    -0.271685430485E+03   -0.56372E-05   -0.56896E-05  4904   0.390E-02
   1 F= -.27168543E+03 E0= -.27168543E+03  d E =-.982919E-20

S14, as DFT relaxed it:
P1; a 9.063, b 10.199, c 10.435, α 112.4, β 102.1, γ 99.2
Na 0.115 0.476 0.190
Na 0.420 0.182 0.921
Na 0.145 0.785 0.870
Na 0.403 0.838 0.251
Na 0.432 0.507 0.583
Zn 0.156 0.103 0.123
Zn 0.157 0.783 0.480
Zn 0.181 0.419 0.780
Si 0.773 0.240 0.533
Si 0.757 0.920 0.873
Si 0.755 0.598 0.220
Cu 0.105 0.143 0.471
Se 0.927 0.580 0.391
Se 0.976 0.188 0.648
Se 0.931 0.901 0.041
Cl 0.724 0.129 0.925
Cl 0.361 0.682 0.422
Cl 0.802 0.532 0.025
Cl 0.546 0.785 0.845
Cl 0.197 0.275 0.356
Cl 0.158 0.924 0.353
Cl 0.713 0.802 0.269
Cl 0.409 0.356 0.771
Cl 0.762 0.203 0.325
Cl 0.543 0.456 0.182
Cl 0.216 0.937 0.714
Cl 0.169 0.559 0.654
Cl 0.754 0.451 0.639
Cl 0.372 0.015 0.103
Cl 0.789 0.849 0.672
Cl 0.572 0.105 0.523
Cl 0.199 0.597 0.006
Cl 0.156 0.240 0.996
Na has 4 to 6 Se/Cl at 2.62–3.04 Å; Zn has 4 Se/Cl at 2.23–2.45 Å; Si has 4 Se/Cl at 2.03–2.23 Å; Cu has 3 Se/Cl at 2.28–2.32 Å.

The relaxation of S14 on the coarser k-mesh, printed by the script:
step   energy/eV  volume/Å³  force/(eV/Å)  pressure/GPa  cycles
   1  -271.65505    853.119         0.313          0.09      11
   2  -271.65922    836.165        0.3104         0.378      14
   3  -271.68901    841.143         0.025          0.07      15

VASP's OSZICAR for S14, on the final 3×3×3 k-mesh:
       N       E                     dE             d eps       ncg     rms          rms(c)
DAV:   1    -0.271780289909E+03   -0.27178E+03   -0.64579E+00  6296   0.131E+01    0.468E+00
DAV:   2    -0.271694377427E+03    0.85912E-01   -0.10261E+00  7568   0.145E+01    0.325E+00
DAV:   3    -0.271692322132E+03    0.20553E-02   -0.15666E-01  8000   0.312E+00    0.187E+00
DAV:   4    -0.271691080580E+03    0.12416E-02   -0.38234E-02  7960   0.199E+00    0.234E-01
DAV:   5    -0.271690388424E+03    0.69216E-03   -0.86553E-03  7832   0.960E-01    0.132E-01
DAV:   6    -0.271690138301E+03    0.25012E-03   -0.96099E-04  8280   0.223E-01    0.860E-02
DAV:   7    -0.271689915177E+03    0.22312E-03   -0.21616E-04  7272   0.814E-02    0.250E-02
DAV:   8    -0.271689848546E+03    0.66631E-04   -0.32728E-05  4296   0.477E-02    0.119E-02
DAV:   9    -0.271689823436E+03    0.25109E-04   -0.13098E-05  4032   0.556E-02    0.610E-03
DAV:  10    -0.271689816412E+03    0.70247E-05   -0.17049E-05  3472   0.454E-02
   1 F= -.27168982E+03 E0= -.27168982E+03  d E =-.103712E-15

S15, as DFT relaxed it:
P1; a 6.387, b 11.350, c 12.174, α 91.4, β 104.9, γ 94.7
Na 0.753 0.381 0.935
Na 0.657 0.007 0.903
Na 0.464 0.559 0.554
Na 0.286 0.538 0.180
Na 0.132 0.234 0.327
Zn 0.769 0.472 0.303
Zn 0.158 0.158 0.988
Zn 0.285 0.632 0.836
Si 0.126 0.852 0.627
Si 0.774 0.253 0.508
Si 0.053 0.914 0.174
Cu 0.926 0.771 0.890
Se 0.135 0.934 0.008
Se 0.965 0.709 0.706
Se 0.632 0.270 0.325
Cl 0.094 0.215 0.547
Cl 0.392 0.801 0.576
Cl 0.917 0.906 0.486
Cl 0.245 0.998 0.735
Cl 0.765 0.979 0.178
Cl 0.287 0.005 0.303
Cl 0.037 0.743 0.221
Cl 0.655 0.500 0.114
Cl 0.635 0.622 0.379
Cl 0.139 0.476 0.370
Cl 0.574 0.768 0.914
Cl 0.427 0.484 0.763
Cl 0.078 0.581 0.962
Cl 0.899 0.188 0.830
Cl 0.088 0.290 0.115
Cl 0.503 0.192 0.984
Cl 0.599 0.120 0.564
Cl 0.789 0.402 0.610
Na has 5 or 6 Se/Cl at 2.62–3.25 Å; Zn has 4 Se/Cl at 2.22–2.55 Å; Si has 4 Se/Cl at 2.03–2.22 Å; Cu has 4 Se/Cl at 2.34–2.53 Å.

The relaxation of S15 on the coarser k-mesh, printed by the script:
step   energy/eV  volume/Å³  force/(eV/Å)  pressure/GPa  cycles
   1  -271.63052    861.002        0.3001         0.106      12
   2  -271.63658    843.894        0.3063         0.387      14
   3  -271.66262    846.962        0.0681          0.08      14
   4  -271.66485    849.158        0.0276         0.032      12

VASP's OSZICAR for S15, on the final 4×2×2 k-mesh:
       N       E                     dE             d eps       ncg     rms          rms(c)
DAV:   1    -0.271800986300E+03   -0.27180E+03   -0.64073E+00  5464   0.138E+01    0.485E+00
DAV:   2    -0.271716294131E+03    0.84692E-01   -0.13171E+00  6240   0.155E+01    0.344E+00
DAV:   3    -0.271707528507E+03    0.87656E-02   -0.19315E-01  6640   0.359E+00    0.210E+00
DAV:   4    -0.271703949950E+03    0.35786E-02   -0.55727E-02  6768   0.264E+00    0.289E-01
DAV:   5    -0.271703877808E+03    0.72142E-04   -0.19180E-02  6576   0.108E+00    0.198E-01
DAV:   6    -0.271703425374E+03    0.45243E-03   -0.13418E-03  6968   0.232E-01    0.156E-01
DAV:   7    -0.271702903464E+03    0.52191E-03   -0.67786E-04  5856   0.104E-01    0.488E-02
DAV:   8    -0.271702720381E+03    0.18308E-03   -0.17654E-04  6040   0.763E-02    0.335E-02
DAV:   9    -0.271702648112E+03    0.72269E-04   -0.41541E-05  4424   0.615E-02    0.179E-02
DAV:  10    -0.271702614796E+03    0.33316E-04   -0.10646E-04  5352   0.671E-02    0.108E-02
DAV:  11    -0.271702626677E+03   -0.11881E-04   -0.90625E-05  5408   0.351E-02    0.160E-02
DAV:  12    -0.271702624732E+03    0.19447E-05   -0.27386E-06  2640   0.952E-03
   1 F= -.27170262E+03 E0= -.27170262E+03  d E =-.990601E-28

S24, as DFT relaxed it:
P1; a 9.502, b 10.188, c 10.354, α 112.1, β 111.2, γ 93.2
Na 0.884 0.828 0.544
Na 0.565 0.137 0.783
Na 0.860 0.152 0.221
Na 0.595 0.791 0.124
Na 0.568 0.465 0.454
Zn 0.834 0.905 0.888
Zn 0.840 0.545 0.207
Zn 0.815 0.242 0.569
Si 0.224 0.424 0.778
Si 0.241 0.086 0.093
Si 0.250 0.746 0.423
Cu 0.902 0.545 0.859
Se 0.068 0.626 0.445
Se 0.028 0.355 0.825
Se 0.061 0.970 0.122
Cl 0.219 0.022 0.872
Cl 0.646 0.621 0.286
Cl 0.273 0.969 0.512
Cl 0.450 0.050 0.211
Cl 0.829 0.676 0.719
Cl 0.815 0.654 0.044
Cl 0.244 0.682 0.209
Cl 0.600 0.284 0.613
Cl 0.287 0.645 0.850
Cl 0.459 0.720 0.557
Cl 0.803 0.309 0.056
Cl 0.808 0.365 0.422
Cl 0.200 0.326 0.556
Cl 0.629 0.936 0.955
Cl 0.272 0.310 0.186
Cl 0.417 0.372 0.904
Cl 0.825 0.017 0.403
Cl 0.799 0.022 0.735
Na has 5 or 6 Se/Cl at 2.60–3.14 Å; Zn has 4 Se/Cl at 2.24–2.45 Å; Si has 4 Se/Cl at 2.04–2.23 Å; Cu has 3 Se/Cl at 2.28–2.31 Å.

The relaxation of S24 on the coarser k-mesh, printed by the script:
step   energy/eV  volume/Å³  force/(eV/Å)  pressure/GPa  cycles
   1  -271.61867    857.609        0.3422         0.094      11
   2  -271.62535    840.571        0.3456         0.373      13
   3    -271.654    843.963         0.025          0.08      14

VASP's OSZICAR for S24, on the final 3×3×3 k-mesh:
       N       E                     dE             d eps       ncg     rms          rms(c)
DAV:   1    -0.271743890603E+03   -0.27174E+03   -0.64238E+00  6288   0.132E+01    0.468E+00
DAV:   2    -0.271660759745E+03    0.83131E-01   -0.10518E+00  7568   0.145E+01    0.327E+00
DAV:   3    -0.271657800135E+03    0.29596E-02   -0.15327E-01  7880   0.313E+00    0.191E+00
DAV:   4    -0.271656264072E+03    0.15361E-02   -0.40901E-02  7936   0.210E+00    0.237E-01
DAV:   5    -0.271655606322E+03    0.65775E-03   -0.95441E-03  7840   0.965E-01    0.137E-01
DAV:   6    -0.271655327668E+03    0.27865E-03   -0.95866E-04  8320   0.215E-01    0.915E-02
DAV:   7    -0.271655078531E+03    0.24914E-03   -0.25696E-04  7432   0.819E-02    0.259E-02
DAV:   8    -0.271655007245E+03    0.71286E-04   -0.28782E-05  4320   0.480E-02    0.133E-02
DAV:   9    -0.271654973874E+03    0.33371E-04   -0.13904E-05  4056   0.616E-02    0.622E-03
DAV:  10    -0.271654970644E+03    0.32304E-05   -0.42047E-05  4408   0.466E-02
   1 F= -.27165497E+03 E0= -.27165497E+03  d E =-.201239E-18

S25, as DFT relaxed it:
P1; a 9.434, b 10.210, c 10.404, α 67.6, β 65.7, γ 85.3
Na 0.879 0.805 0.779
Na 0.888 0.145 0.099
Na 0.177 0.872 0.968
Na 0.883 0.484 0.441
Na 0.148 0.179 0.305
Zn 0.144 0.168 0.706
Zn 0.144 0.490 0.058
Zn 0.127 0.803 0.412
Si 0.547 0.113 0.697
Si 0.540 0.435 0.048
Si 0.531 0.757 0.388
Cu 0.199 0.545 0.670
Se 0.331 0.639 0.405
Se 0.372 0.037 0.646
Se 0.369 0.361 0.992
Cl 0.082 0.302 0.512
Cl 0.756 0.040 0.591
Cl 0.508 0.034 0.923
Cl 0.572 0.655 0.975
Cl 0.904 0.659 0.580
Cl 0.142 0.626 0.188
Cl 0.110 0.649 0.849
Cl 0.753 0.373 0.932
Cl 0.504 0.352 0.271
Cl 0.555 0.974 0.269
Cl 0.937 0.001 0.900
Cl 0.140 0.945 0.531
Cl 0.098 0.972 0.203
Cl 0.733 0.686 0.263
Cl 0.536 0.719 0.592
Cl 0.584 0.331 0.617
Cl 0.924 0.335 0.222
Cl 0.144 0.311 0.831
Na has 4 to 6 Se/Cl at 2.61–3.17 Å; Zn has 4 Se/Cl at 2.23–2.44 Å; Si has 4 Se/Cl at 2.03–2.23 Å; Cu has 3 Se/Cl at 2.28–2.33 Å.

The relaxation of S25 on the coarser k-mesh, printed by the script:
step   energy/eV  volume/Å³  force/(eV/Å)  pressure/GPa  cycles
   1  -271.61523    854.889        0.3152         0.087      11
   2  -271.62132      837.9        0.3129          0.36      13
   3  -271.65073    841.244        0.0231         0.079      15

VASP's OSZICAR for S25, on the final 3×3×3 k-mesh:
       N       E                     dE             d eps       ncg     rms          rms(c)
DAV:   1    -0.271740111487E+03   -0.27174E+03   -0.64129E+00  6240   0.130E+01    0.464E+00
DAV:   2    -0.271657137269E+03    0.82974E-01   -0.98856E-01  7624   0.142E+01    0.324E+00
DAV:   3    -0.271655072760E+03    0.20645E-02   -0.14417E-01  7936   0.306E+00    0.185E+00
DAV:   4    -0.271653841922E+03    0.12308E-02   -0.39109E-02  7936   0.193E+00    0.239E-01
DAV:   5    -0.271653151905E+03    0.69002E-03   -0.93938E-03  7856   0.952E-01    0.138E-01
DAV:   6    -0.271652890374E+03    0.26153E-03   -0.97461E-04  8304   0.227E-01    0.911E-02
DAV:   7    -0.271652656038E+03    0.23434E-03   -0.24303E-04  7400   0.823E-02    0.259E-02
DAV:   8    -0.271652588466E+03    0.67572E-04   -0.27773E-05  4272   0.475E-02    0.124E-02
DAV:   9    -0.271652559472E+03    0.28995E-04   -0.13658E-05  4064   0.584E-02    0.640E-03
DAV:  10    -0.271652552903E+03    0.65682E-05   -0.22040E-05  3688   0.456E-02
   1 F= -.27165255E+03 E0= -.27165255E+03  d E =-.979223E-12

S78, as DFT relaxed it:
P1; a 8.717, b 10.806, c 11.239, α 64.3, β 76.0, γ 89.8
Na 0.079 0.775 0.525
Na 0.450 0.045 0.981
Na 0.235 0.369 0.961
Na 0.355 0.150 0.605
Na 0.392 0.517 0.252
Zn 0.377 0.761 0.933
Zn 0.371 0.485 0.601
Zn 0.459 0.106 0.273
Si 0.810 0.238 0.043
Si 0.753 0.906 0.676
Si 0.802 0.594 0.434
Cu 0.480 0.763 0.568
Se 0.682 0.029 0.160
Se 0.573 0.726 0.757
Se 0.567 0.670 0.412
Cl 0.675 0.080 0.690
Cl 0.516 0.780 0.073
Cl 0.249 0.951 0.869
Cl 0.227 0.554 0.066
Cl 0.673 0.392 0.963
Cl 0.989 0.244 0.882
Cl 0.844 0.541 0.620
Cl 0.449 0.306 0.764
Cl 0.209 0.589 0.718
Cl 0.212 0.397 0.517
Cl 0.857 0.972 0.469
Cl 0.935 0.856 0.767
Cl 0.923 0.304 0.150
Cl 0.513 0.275 0.329
Cl 0.263 0.121 0.166
Cl 0.328 0.945 0.499
Cl 0.983 0.749 0.296
Cl 0.831 0.429 0.392
Na has 4 to 6 Se/Cl at 2.68–3.18 Å; Zn has 4 Se/Cl at 2.25–2.45 Å; Si has 4 Se/Cl at 2.02–2.24 Å; Cu has 3 Se/Cl at 2.31–2.35 Å.

The relaxation of S78 on the coarser k-mesh, printed by the script:
step   energy/eV  volume/Å³  force/(eV/Å)  pressure/GPa  cycles
   1  -271.39002    938.091        0.3041         0.123      11
   2  -271.39868    919.449         0.314         0.326      12
   3  -271.42728    919.599        0.0225          0.07      13

VASP's OSZICAR for S78, on the final 3×3×3 k-mesh:
       N       E                     dE             d eps       ncg     rms          rms(c)
DAV:   1    -0.271524372801E+03   -0.27152E+03   -0.64081E+00  6384   0.132E+01    0.474E+00
DAV:   2    -0.271431869793E+03    0.92503E-01   -0.11188E+00  7408   0.153E+01    0.335E+00
DAV:   3    -0.271429188847E+03    0.26809E-02   -0.20555E-01  8016   0.357E+00    0.198E+00
DAV:   4    -0.271429191745E+03   -0.28980E-05   -0.43474E-02  7816   0.217E+00    0.246E-01
DAV:   5    -0.271428477520E+03    0.71422E-03   -0.85508E-03  7464   0.104E+00    0.131E-01
DAV:   6    -0.271428277886E+03    0.19963E-03   -0.10145E-03  8288   0.193E-01    0.979E-02
DAV:   7    -0.271428083113E+03    0.19477E-03   -0.24097E-04  7328   0.724E-02    0.328E-02
DAV:   8    -0.271427999390E+03    0.83723E-04   -0.25919E-05  4128   0.466E-02    0.116E-02
DAV:   9    -0.271427976887E+03    0.22504E-04   -0.27366E-05  4544   0.455E-02    0.819E-03
DAV:  10    -0.271427973925E+03    0.29618E-05   -0.34369E-05  4560   0.431E-02
   1 F= -.27142797E+03 E0= -.27142797E+03  d E =-.812626E-13

F2-2, as DFT relaxed it:
P1; a 6.391, b 11.348, c 12.160, α 91.4, β 104.9, γ 94.7
Na 0.752 0.381 0.935
Na 0.657 0.007 0.902
Na 0.462 0.560 0.554
Na 0.287 0.538 0.180
Na 0.138 0.234 0.327
Zn 0.769 0.471 0.303
Zn 0.157 0.157 0.987
Zn 0.285 0.631 0.837
Si 0.126 0.852 0.627
Si 0.774 0.253 0.508
Si 0.052 0.914 0.174
Cu 0.923 0.772 0.890
Se 0.134 0.934 0.008
Se 0.966 0.710 0.707
Se 0.633 0.269 0.324
Cl 0.094 0.215 0.547
Cl 0.391 0.801 0.576
Cl 0.917 0.906 0.486
Cl 0.246 0.998 0.734
Cl 0.766 0.980 0.179
Cl 0.288 0.005 0.303
Cl 0.036 0.743 0.221
Cl 0.655 0.500 0.113
Cl 0.636 0.622 0.379
Cl 0.139 0.476 0.370
Cl 0.573 0.768 0.916
Cl 0.428 0.484 0.763
Cl 0.078 0.580 0.962
Cl 0.898 0.187 0.830
Cl 0.087 0.289 0.115
Cl 0.503 0.191 0.984
Cl 0.599 0.120 0.563
Cl 0.788 0.402 0.610
Na has 5 or 6 Se/Cl at 2.62–3.28 Å; Zn has 4 Se/Cl at 2.22–2.55 Å; Si has 4 Se/Cl at 2.03–2.22 Å; Cu has 4 Se/Cl at 2.34–2.55 Å.

The relaxation of F2-2 on the coarser k-mesh, printed by the script:
step   energy/eV  volume/Å³  force/(eV/Å)  pressure/GPa  cycles
   1  -271.62811    860.677        0.2917         0.108      12
   2  -271.62692    843.575        0.3379         0.376      15
   3  -271.62597    839.888        0.4124          0.32      14
   4  -271.65651     848.16        0.1526        -0.071      14
   5  -271.66435    847.346        0.0465         0.084      12
   6  -271.66536    848.573        0.0171         0.069      14

VASP's OSZICAR for F2-2, on the final 4×2×2 k-mesh:
       N       E                     dE             d eps       ncg     rms          rms(c)
DAV:   1    -0.271801776245E+03   -0.27180E+03   -0.64277E+00  5480   0.138E+01    0.482E+00
DAV:   2    -0.271716676431E+03    0.85100E-01   -0.13014E+00  6256   0.154E+01    0.344E+00
DAV:   3    -0.271707876182E+03    0.88002E-02   -0.19684E-01  6680   0.359E+00    0.209E+00
DAV:   4    -0.271704129384E+03    0.37468E-02   -0.56655E-02  6768   0.262E+00    0.292E-01
DAV:   5    -0.271704076340E+03    0.53044E-04   -0.19512E-02  6648   0.106E+00    0.202E-01
DAV:   6    -0.271703603898E+03    0.47244E-03   -0.13225E-03  6848   0.232E-01    0.157E-01
DAV:   7    -0.271703061781E+03    0.54212E-03   -0.70899E-04  5896   0.106E-01    0.482E-02
DAV:   8    -0.271702886020E+03    0.17576E-03   -0.17574E-04  6064   0.779E-02    0.336E-02
DAV:   9    -0.271702807983E+03    0.78037E-04   -0.37206E-05  4280   0.662E-02    0.165E-02
DAV:  10    -0.271702774453E+03    0.33531E-04   -0.12585E-04  5448   0.690E-02    0.110E-02
DAV:  11    -0.271702787753E+03   -0.13300E-04   -0.94497E-05  5376   0.359E-02    0.165E-02
DAV:  12    -0.271702785927E+03    0.18256E-05   -0.28121E-06  2640   0.984E-03
   1 F= -.27170279E+03 E0= -.27170279E+03  d E =-.173627E-12

F3-2, as DFT relaxed it:
P1; a 6.470, b 11.694, c 11.742, α 94.9, β 97.8, γ 93.5
Na 0.257 0.064 0.644
Na 0.418 0.106 0.003
Na 0.180 0.028 0.322
Na 0.705 0.850 0.400
Na 0.868 0.672 0.725
Zn 0.264 0.687 0.522
Zn 0.905 0.025 0.844
Zn 0.669 0.167 0.382
Si 0.660 0.368 0.177
Si 0.389 0.498 0.731
Si 0.900 0.826 0.066
Cu 0.679 0.496 0.410
Se 0.007 0.004 0.052
Se 0.857 0.343 0.343
Se 0.393 0.686 0.723
Cl 0.351 0.461 0.893
Cl 0.685 0.537 0.147
Cl 0.762 0.279 0.038
Cl 0.348 0.315 0.164
Cl 0.031 0.700 0.971
Cl 0.585 0.791 0.029
Cl 0.989 0.792 0.236
Cl 0.343 0.873 0.481
Cl 0.362 0.562 0.384
Cl 0.893 0.661 0.492
Cl 0.547 0.031 0.229
Cl 0.396 0.196 0.476
Cl 0.902 0.056 0.479
Cl 0.105 0.185 0.830
Cl 0.999 0.889 0.718
Cl 0.555 0.022 0.813
Cl 0.668 0.434 0.696
Cl 0.155 0.407 0.619
Na has 5 or 6 Se/Cl at 2.64–3.19 Å; Zn has 4 Se/Cl at 2.23–2.47 Å; Si has 4 Se/Cl at 2.03–2.23 Å; Cu has 3 Se/Cl at 2.23–2.36 Å.

The relaxation of F3-2 on the coarser k-mesh, printed by the script:
step   energy/eV  volume/Å³  force/(eV/Å)  pressure/GPa  cycles
   1  -271.40965    890.485        0.2754         0.111      12
   2  -271.41502    872.792        0.2728         0.357      13
   3  -271.44653    874.627        0.0358         0.087      14

VASP's OSZICAR for F3-2, on the final 4×2×2 k-mesh:
       N       E                     dE             d eps       ncg     rms          rms(c)
DAV:   1    -0.271570645884E+03   -0.27157E+03   -0.63529E+00  5416   0.135E+01    0.462E+00
DAV:   2    -0.271493414003E+03    0.77232E-01   -0.11343E+00  6504   0.149E+01    0.332E+00
DAV:   3    -0.271487488407E+03    0.59256E-02   -0.16179E-01  6736   0.329E+00    0.198E+00
DAV:   4    -0.271483710625E+03    0.37778E-02   -0.46645E-02  6712   0.268E+00    0.260E-01
DAV:   5    -0.271483598671E+03    0.11195E-03   -0.17961E-02  6616   0.980E-01    0.195E-01
DAV:   6    -0.271483172161E+03    0.42651E-03   -0.11776E-03  7088   0.221E-01    0.148E-01
DAV:   7    -0.271482639547E+03    0.53261E-03   -0.57362E-04  6064   0.122E-01    0.432E-02
DAV:   8    -0.271482481800E+03    0.15775E-03   -0.15174E-04  6104   0.768E-02    0.308E-02
DAV:   9    -0.271482402677E+03    0.79123E-04   -0.50986E-05  4568   0.860E-02    0.125E-02
DAV:  10    -0.271482394280E+03    0.83969E-05   -0.17054E-04  5904   0.700E-02    0.126E-02
DAV:  11    -0.271482401487E+03   -0.72072E-05   -0.62564E-05  4776   0.332E-02
   1 F= -.27148240E+03 E0= -.27148240E+03  d E =-.711745E-20

S659, as DFT relaxed it:
R3; a 12.742, b 12.742, c 18.168, α 90.0, β 90.0, γ 120.0
Na 9b 0.755 0.856 0.020
Na 3a 0.333 0.667 0.488
Na 3a 0.333 0.667 0.074
Zn 9b 0.708 0.068 0.105
Si 9b 0.204 0.861 0.315
Cu 3a 0.333 0.667 0.327
Se 9b 0.149 0.666 0.322
Cl 9b 0.282 0.419 0.112
Cl 9b 0.616 0.649 0.250
Cl 9b 0.021 0.411 0.082
Cl 9b 0.459 0.296 0.209
Cl 9b 0.449 0.849 0.940
Cl 9b 0.192 0.111 0.082
Na has 3 or 6 Cl at 2.64–3.17 Å; Zn has 4 Se/Cl at 2.26–2.52 Å; Si has 4 Se/Cl at 2.04–2.22 Å; Cu has 3 Se at 2.35 Å.

The relaxation of S659 on the coarser k-mesh, printed by the script:
step   energy/eV  volume/Å³  force/(eV/Å)  pressure/GPa  cycles
   1  -270.98407      867.6        0.2804         0.138      12
   2  -270.99009    850.363        0.2855           0.4      13
   3  -271.01565    854.221        0.0234         0.176      12
   4  -271.01275    862.323         0.038         -0.08      13
   5  -271.01571    858.103        0.0104         0.008      12
   6  -271.01513    851.459        0.0268         0.106      11

VASP's OSZICAR for S659, on the final 3×3×3 k-mesh:
       N       E                     dE             d eps       ncg     rms          rms(c)
DAV:   1    -0.271338893155E+03   -0.27134E+03   -0.76837E+00  2928   0.188E+01    0.852E+00
DAV:   2    -0.271044432663E+03    0.29446E+00   -0.33169E+00  2624   0.291E+01    0.471E+00
DAV:   3    -0.271008930718E+03    0.35502E-01   -0.49286E-01  3400   0.488E+00    0.222E+00
DAV:   4    -0.271020476801E+03   -0.11546E-01   -0.13385E-01  3416   0.305E+00    0.941E-01
DAV:   5    -0.271016148848E+03    0.43280E-02   -0.37601E-02  3064   0.195E+00    0.267E-01
DAV:   6    -0.271015824012E+03    0.32484E-03   -0.47095E-03  2832   0.587E-01    0.104E-01
DAV:   7    -0.271015775509E+03    0.48502E-04   -0.15232E-03  3208   0.139E-01    0.398E-02
DAV:   8    -0.271015725710E+03    0.49800E-04   -0.12632E-04  2928   0.716E-02    0.165E-02
DAV:   9    -0.271015700772E+03    0.24938E-04   -0.89809E-06  1528   0.379E-02    0.100E-02
DAV:  10    -0.271015683332E+03    0.17439E-04   -0.92769E-06  1520   0.549E-02    0.398E-03
DAV:  11    -0.271015679864E+03    0.34679E-05   -0.77154E-06  1320   0.284E-02
   1 F= -.27101568E+03 E0= -.27101568E+03  d E =-.394830E-17

S747, as DFT relaxed it:
P1; a 3.615, b 15.049, c 15.957, α 70.5, β 86.3, γ 89.8
Na 0.535 0.286 0.433
Na 0.618 0.331 0.044
Na 0.600 0.489 0.180
Na 0.957 0.591 0.922
Na 0.508 0.561 0.507
Zn 0.075 0.191 0.278
Zn 0.269 0.735 0.095
Zn 0.984 0.344 0.594
Si 0.408 0.170 0.890
Si 0.989 0.894 0.729
Si 0.039 0.835 0.354
Cu 0.730 0.552 0.724
Se 0.907 0.267 0.885
Se 0.512 0.966 0.644
Se 0.543 0.743 0.345
Cl 0.485 0.493 0.855
Cl 0.023 0.454 0.454
Cl 0.072 0.336 0.297
Cl 0.104 0.449 0.070
Cl 0.433 0.692 0.976
Cl 0.984 0.621 0.596
Cl 0.991 0.752 0.745
Cl 0.439 0.132 0.779
Cl 0.998 0.209 0.566
Cl 0.005 0.872 0.465
Cl 0.100 0.194 0.139
Cl 0.117 0.608 0.217
Cl 0.381 0.052 0.998
Cl 0.950 0.908 0.851
Cl 0.072 0.955 0.247
Cl 0.551 0.118 0.365
Cl 0.771 0.831 0.093
Cl 0.464 0.381 0.664
Na has 5 to 7 Se/Cl at 2.63–3.22 Å; Zn has 4 Cl at 2.20–2.32 Å; Si has 4 Se/Cl at 2.02–2.31 Å; Cu has 2 Cl at 2.11 Å.

The relaxation of S747 on the coarser k-mesh, printed by the script:
step   energy/eV  volume/Å³  force/(eV/Å)  pressure/GPa  cycles
   1  -271.02157    826.934        0.2377         0.106      12
   2  -271.02445    810.495        0.2468         0.392      14
   3  -271.04957    816.641        0.0271         0.073      14

VASP's OSZICAR for S747, on the final 6×2×2 k-mesh:
       N       E                     dE             d eps       ncg     rms          rms(c)
DAV:   1    -0.271252055291E+03   -0.27125E+03   -0.64232E+00  7368   0.181E+01    0.485E+00
DAV:   2    -0.271166230325E+03    0.85825E-01   -0.16441E+00  8336   0.168E+01    0.341E+00
DAV:   3    -0.271150514443E+03    0.15716E-01   -0.17828E-01  8488   0.291E+00    0.217E+00
DAV:   4    -0.271142312474E+03    0.82020E-02   -0.64431E-02  8472   0.214E+00    0.340E-01
DAV:   5    -0.271142994545E+03   -0.68207E-03   -0.32912E-02  8880   0.116E+00    0.290E-01
DAV:   6    -0.271142248826E+03    0.74572E-03   -0.17784E-03  8920   0.221E-01    0.224E-01
DAV:   7    -0.271141266397E+03    0.98243E-03   -0.15299E-03  7992   0.147E-01    0.543E-02
DAV:   8    -0.271141078121E+03    0.18828E-03   -0.32663E-04  8632   0.849E-02    0.405E-02
DAV:   9    -0.271140997586E+03    0.80535E-04   -0.60856E-05  6528   0.575E-02    0.255E-02
DAV:  10    -0.271140924228E+03    0.73357E-04   -0.80812E-05  6776   0.754E-02    0.797E-03
DAV:  11    -0.271140934413E+03   -0.10185E-04   -0.16446E-04  7200   0.410E-02    0.174E-02
DAV:  12    -0.271140933854E+03    0.55918E-06   -0.11204E-05  3896   0.209E-02
   1 F= -.27114093E+03 E0= -.27114093E+03  d E =-.131180E-14
